# A search for the first reaction for S3: TlPd2Cl5

Its self-consistent runs, the preliminary ones and those for corrections included. Energies and band edges depend on the cutoff and k-points, and different programs and functionals share no zero
| Program | Functional | Cutoff (eV) | Cell | Å³/atom | k-points | Energy (eV) | Pressure (GPa) | Largest force (eV/Å) |
| --- | --- | --- | --- | --- | --- | --- | --- | --- |
| VASP | r2scan+rvv10 (spin) | 500 | Pd2Cl4 | 23.257 | 14 | −69.23004 |  | 0.0046 |
| VASP | r2scan+rvv10 | 600 | Pd2Cl4 | 21.706 | 14 | −69.29580 | −0.017 | 0.0032 |
| VASP | r2scan+rvv10 | 600 | Pd2Cl4 | 21.706 | 64 | −69.29589 | 0.092 | 0.0048 |
| VASP | r2scan+rvv10 | 600 | Pd2Cl4 | 21.706 | 52 | −69.29586 | 0.091 | 0.0048 |
| VASP | r2scan+rvv10 (spin) | 500 | Tl1Pd1Cl3 | 23.754 | 8 | −95.52814 |  | 0.0000 |
| VASP | r2scan+rvv10 | 600 | Tl1Pd1Cl3 | 23.282 | 8 | −95.55498 | 0.111 | 0.0000 |
| VASP | r2scan+rvv10 (spin) | 500 | Tl1Pd1Cl3 | 23.282 | 10 | −95.50391 |  | 0.0000 |
| VASP | r2scan+rvv10 | 500 | Tl1Pd1Cl3 | 23.282 | 10 | −95.50262 |  | 0.0000 |
| VASP | r2scan+rvv10 | 600 | Tl1Pd1Cl3 | 23.282 | 28 | −95.51882 | 0.284 | 0.0000 |
| VASP | r2scan+rvv10 | 600 | O1H2 | 650.000 | 1 | −15.06426 | −0.002 | 0.0012 |
| VASP | r2scan+rvv10 | 600 | O1H2 | 650.000 | 1 | −15.06427 | −0.002 | 0.0012 |
| VASP | r2scan+rvv10 (spin) | 500 | H24O12 | 7.553 | 6 | −189.25167 |  | 0.1471 |
| VASP | r2scan+rvv10 | 600 | H24O12 | 7.623 | 6 | −189.36414 | 0.038 | 0.0126 |
| VASP | r2scan+rvv10 | 600 | H24O12 | 7.623 | 16 | −189.36403 | −0.232 | 0.0126 |
| VASP | r2scan+rvv10 (spin) | 500 | H24O12 | 7.799 | 6 | −189.14530 |  | 0.1302 |
| VASP | r2scan+rvv10 | 600 | H24O12 | 7.701 | 6 | −189.29033 | 0.054 | 0.0072 |
| VASP | r2scan+rvv10 | 600 | H24O12 | 7.701 | 18 | −189.29000 | −0.189 | 0.0077 |
| VASP | r2scan+rvv10 (spin) | 500 | H8O4 | 6.227 | 12 | −63.04217 |  | 0.1829 |
| VASP | r2scan+rvv10 | 600 | H8O4 | 6.064 | 12 | −63.09340 | 0.126 | 0.0226 |
| VASP | r2scan+rvv10 | 600 | H8O4 | 6.064 | 40 | −63.09294 | −0.169 | 0.0225 |
| VASP | r2scan+rvv10 (spin) | 500 | Pd2O2 | 12.539 | 18 | −56.13627 |  | 0.0000 |
| VASP | r2scan+rvv10 | 600 | Pd2O2 | 12.369 | 24 | −56.15381 | 0.167 | 0.0000 |
| VASP | r2scan+rvv10 (spin) | 500 | Pd2O2 | 12.369 | 40 | −56.13822 |  | 0.0000 |
| VASP | r2scan+rvv10 | 500 | Pd2O2 | 12.369 | 40 | −56.13822 |  | 0.0000 |
| VASP | r2scan+rvv10 (spin) | 500 | Pd4O4 | 12.369 | 20 | −112.27782 |  | 0.0000 |
| VASP | r2scan+rvv10 | 600 | Pd2O2 | 12.369 | 216 | −56.14972 | 0.126 | 0.0000 |
| VASP | r2scan+rvv10 (spin) | 500 | H52Cl4O24 | 9.367 | 4 | −421.79931 |  | 0.1964 |
| VASP | r2scan+rvv10 | 600 | H52Cl4O24 | 8.421 | 4 | −422.33234 | 0.020 | 0.0204 |
| VASP | r2scan+rvv10 | 600 | H52Cl4O24 | 8.421 | 13 | −422.33491 | −0.116 | 0.0198 |
| VASP | r2scan+rvv10 (spin) | 500 | H36Cl4O16 | 9.256 | 7 | −295.99310 |  | 0.1437 |
| VASP | r2scan+rvv10 | 600 | H36Cl4O16 | 8.601 | 6 | −296.27605 | −0.022 | 0.0115 |
| VASP | r2scan+rvv10 | 600 | H36Cl4O16 | 8.601 | 26 | −296.27695 | −0.146 | 0.0116 |
| VASP | r2scan+rvv10 (spin) | 500 | Tl16Pd12Cl40 | 27.310 | 3 | −1389.15850 |  | 0.1793 |
| VASP | r2scan+rvv10 | 600 | Tl16Pd12Cl40 | 25.512 | 2 | −1390.01121 | 0.010 | 0.0052 |
| VASP | r2scan+rvv10 | 600 | Tl16Pd12Cl40 | 25.512 | 6 | −1390.00378 | 0.063 | 0.0075 |
